# Phonons of K2SiF6 in DFT: K3Na7Li8Si6O3F36

Calculated with VASP (r²SCAN+rVV10) and phonopy.

## The displacements

| Run | Atom | Displacement (Å) | Energy above the undisplaced cell (meV) | Restoring force over displacement (eV/Å²) | Electronic steps |
| --- | --- | --- | --- | --- | --- |
| 1 | F 1 | 0.0052 −0.0091 −0.0170 | 3.51 | 6.981 | 10 |
| 2 | F 1 | 0.0052 −0.0091 0.0170 | 5.62 | 16.389 | 10 |
| 3 | F 1 | −0.0200 0.0000 0.0000 | 4.93 | 14.033 | 10 |
| 4 | F 9 | 0.0052 −0.0091 −0.0170 | 4.14 | 10.279 | 10 |
| 5 | F 9 | −0.0200 0.0000 0.0000 | 4.94 | 14.014 | 10 |
| 6 | F 25 | 0.0052 −0.0091 −0.0170 | 5.71 | 16.642 | 10 |
| 7 | F 25 | 0.0052 −0.0091 0.0170 | 3.36 | 6.151 | 10 |
| 8 | F 25 | −0.0200 0.0000 0.0000 | 4.79 | 13.571 | 10 |
| 9 | F 33 | 0.0052 −0.0091 −0.0170 | 4.26 | 9.790 | 10 |
| 10 | F 33 | −0.0200 0.0000 0.0000 | 4.85 | 13.566 | 10 |
| 11 | Si 49 | 0.0052 −0.0091 −0.0170 | 10.05 | 39.392 | 10 |
| 12 | Si 49 | −0.0200 0.0000 0.0000 | 10.31 | 40.602 | 10 |
| 13 | K 57 | 0.0052 −0.0091 −0.0170 | 2.63 | 2.118 | 10 |
| 14 | K 57 | −0.0200 0.0000 0.0000 | 2.74 | 2.613 | 10 |
| 15 | K 65 | 0.0052 −0.0091 −0.0170 | 2.79 | 3.141 | 10 |
| 16 | K 65 | −0.0200 0.0000 0.0000 | 2.90 | 3.431 | 10 |
| 17 | F 1 | −0.0052 0.0091 0.0170 | 3.66 | 6.896 | 10 |
| 18 | F 1 | −0.0052 0.0091 −0.0170 | 5.59 | 17.802 | 10 |
| 19 | F 1 | 0.0200 0.0000 0.0000 | 4.91 | 13.223 | 10 |
| 20 | F 9 | −0.0052 0.0091 0.0170 | 4.27 | 9.862 | 10 |
| 21 | F 9 | 0.0200 0.0000 0.0000 | 4.89 | 13.214 | 10 |
| 22 | F 25 | −0.0052 0.0091 0.0170 | 5.63 | 18.122 | 10 |
| 23 | F 25 | −0.0052 0.0091 −0.0170 | 3.47 | 6.075 | 10 |
| 24 | F 25 | 0.0200 0.0000 0.0000 | 4.87 | 12.729 | 10 |
| 25 | F 33 | −0.0052 0.0091 0.0170 | 4.10 | 10.064 | 10 |
| 26 | F 33 | 0.0200 0.0000 0.0000 | 4.81 | 12.698 | 10 |
| 27 | Si 49 | −0.0052 0.0091 0.0170 | 10.11 | 39.440 | 10 |
| 28 | Si 49 | 0.0200 0.0000 0.0000 | 10.32 | 40.588 | 10 |
| 29 | K 57 | −0.0052 0.0091 0.0170 | 2.61 | 2.123 | 10 |
| 30 | K 57 | 0.0200 0.0000 0.0000 | 2.70 | 2.636 | 10 |
| 31 | K 65 | −0.0052 0.0091 0.0170 | 2.85 | 3.152 | 10 |
| 32 | K 65 | 0.0200 0.0000 0.0000 | 2.85 | 3.407 | 10 |

## The run that the report quotes

```
DAV:   4    -0.583536441454E+03    0.61188E-03   -0.27049E-02  1032   0.801E-01    0.775E-01
DAV:   5    -0.583533015989E+03    0.34255E-02   -0.12571E-02  1016   0.348E-01    0.309E-01
DAV:   6    -0.583533069231E+03   -0.53242E-04   -0.14367E-03  1112   0.132E-01    0.300E-01
DAV:   7    -0.583533115532E+03   -0.46301E-04   -0.11289E-04  1072   0.415E-02    0.888E-02
DAV:   8    -0.583533104634E+03    0.10898E-04   -0.11136E-04   984   0.472E-02    0.235E-02
DAV:   9    -0.583533100285E+03    0.43491E-05   -0.11250E-05   672   0.134E-02    0.144E-02
DAV:  10    -0.583533098623E+03    0.16618E-05   -0.21027E-06   528   0.710E-03
   1 F= -.58353310E+03 E0= -.58353310E+03  d E =-.553731E-15
```

```
  FREE ENERGIE OF THE ION-ELECTRON SYSTEM (eV)
  ---------------------------------------------------
  free  energy   TOTEN  =      -583.53309862 eV

  energy  without entropy=     -583.53309862  energy(sigma->0) =     -583.53309862
 POSITION                                       TOTAL-FORCE (eV/Angst)
 -----------------------------------------------------------------------------------
     -4.34739     -7.08986      1.21782        -0.157389      0.044752     -0.069161
      1.19507     -7.08986      1.21782         0.008944     -0.000254     -0.005030
     -7.11862     -2.28995      1.21782        -0.003530     -0.004660     -0.005945
     -1.57616     -2.28995      1.21782        -0.002420      0.004159     -0.005386
     -5.54246     -4.57990     -3.29414        -0.003366      0.001775     -0.004007
      0.00000     -4.57990     -3.29414         0.004627      0.003746     -0.007043
     -5.54246     -4.57990      5.72978         0.000982      0.000541     -0.007540
      0.00000     -4.57990      5.72978         0.002875      0.004944     -0.003456
     -4.34738     -2.50997     -3.29414        -0.002587     -0.000678     -0.003852
      1.19508     -2.50997     -3.29414        -0.002424     -0.002194     -0.006624
     -1.57615     -7.30988     -3.29414        -0.000518     -0.001792     -0.007377
      3.96631     -7.30988     -3.29414        -0.001899      0.001607      0.001080
     -6.73754     -7.08986      1.21782        -0.164299     -0.052154      0.070684
     -1.19508     -7.08986      1.21782         0.014522      0.001924     -0.005636
     -9.50877     -2.28995      1.21782         0.002341     -0.002993     -0.004822
     -3.96631     -2.28995      1.21782         0.002933      0.006102     -0.004995
     -5.54246     -5.01993      1.21782        -0.077192     -0.004541     -0.006726
     -0.00000     -5.01993      1.21782         0.006005     -0.002516     -0.005406
     -5.54246     -5.01993     -7.80610        -0.000354     -0.010988     -0.006309
     -0.00000     -5.01993     -7.80610         0.000266      0.005545     -0.004784
     -6.73754     -2.50997     -3.29414         0.000262     -0.000681     -0.002553
     -1.19507     -2.50997     -3.29414         0.005927      0.000948     -0.008052
     -3.96630     -7.30988     -3.29414         0.003460     -0.003896     -0.012315
      1.57616     -7.30988     -3.29414         0.005280      0.001424     -0.002324
     -4.32740     -3.90146     -5.23855        -0.005049      0.001196      0.006764
      1.21507     -3.90146     -5.23855        -0.004570      0.003957      0.001821
     -4.32740     -3.90146      3.78537        -0.007607      0.002933      0.006505
      1.21507     -3.90146      3.78537        -0.004094      0.002159      0.006067
     -8.31369     -3.00301     -0.72659         0.002340     -0.003131      0.004454
     -2.77123     -3.00301     -0.72659         0.003088      0.015289      0.008103
     -5.54246     -7.80292     -0.72659        -0.073502      0.007344      0.007235
     -0.00000     -7.80292     -0.72659         0.008984      0.006369      0.006398
     -7.09863     -0.89845     -0.72659        -0.002375     -0.005770      0.006212
     -1.55617     -0.89845     -0.72659        -0.002137      0.003469      0.005909
     -4.32740     -5.69837     -0.72659        -0.157504     -0.047627      0.076006
      1.21507     -5.69837     -0.72659         0.010606     -0.000641      0.004204
     -6.75753     -3.90146     -5.23855         0.001187     -0.001239      0.010471
     -1.21507     -3.90146     -5.23855         0.005609      0.003305      0.004758
     -6.75753     -3.90146      3.78537        -0.001487     -0.001665      0.001880
     -1.21507     -3.90146      3.78537         0.006150      0.003665      0.009342
     -2.77123     -6.59682      3.78537         0.000477     -0.008310      0.012634
      2.77123     -6.59682      3.78537         0.001295     -0.003831     -0.000087
     -2.77123     -6.59682     -5.23855        -0.000978     -0.005825      0.004070
      2.77123     -6.59682     -5.23855        -0.000299     -0.006364      0.008520
     -9.52876     -0.89845     -0.72659         0.005398     -0.007093      0.005612
     -3.98630     -0.89845     -0.72659         0.006551      0.002229      0.005980
     -6.75753     -5.69837     -0.72659        -0.163305      0.052907     -0.076565
     -1.21507     -5.69837     -0.72659         0.018886     -0.002647      0.007562
     -5.56246     -6.39988      0.22385         0.811827     -0.000274     -0.000661
     -0.00000     -6.39988      0.22385        -0.038218     -0.000876     -0.001391
     -8.31369     -1.59997      0.22385        -0.000004      0.021139      0.002333
     -2.77123     -1.59997      0.22385        -0.002674     -0.021408     -0.005067
     -5.54246     -3.19994     -4.28811         0.002151      0.004745     -0.011962
      0.00000     -3.19994     -4.28811        -0.007148     -0.004551      0.009232
     -5.54246     -3.19994      4.73581         0.002140      0.004773      0.007714
      0.00000     -3.19994      4.73581        -0.007135     -0.004528     -0.010529
      2.77123     -4.79991     -7.35955         0.014404      0.000866      0.000157
     -2.77123     -4.79991     -7.35955        -0.003083      0.000330      0.001132
      2.77123     -4.79991      1.66437        -0.013787      0.017075      0.014360
     -2.77123     -4.79991      1.66437        -0.014425     -0.015812     -0.012585
      2.77123     -4.79991     -2.84759        -0.005532      0.004697     -0.009574
     -2.77123     -4.79991     -2.84759        -0.007923     -0.005934      0.010899
      2.77123     -4.79991      6.17633         0.002507      0.000108      0.001688
     -2.77123     -4.79991      6.17633        -0.003543     -0.001185     -0.000474
     -5.54246     -3.19994     -0.84263         0.016475      0.000821     -0.001806
      0.00000     -3.19994     -0.84263        -0.002635      0.000935     -0.001002
     -2.77123     -7.99986     -0.84263        -0.018554      0.020905      0.011500
      2.77123     -7.99986     -0.84263        -0.018638     -0.019868     -0.014417
     -5.54246     -6.39988      3.66933         0.013124      0.000506     -0.001740
     -0.00000     -6.39988      3.66933        -0.006497     -0.001660     -0.001418
     -5.54246     -6.39988     -5.35459         0.000837      0.002070     -0.001319
     -0.00000     -6.39988     -5.35459        -0.003781     -0.003671     -0.001340
 -----------------------------------------------------------------------------------
    total drift:                                0.000235      0.000354     -0.018882
```

## Frequencies at the wave vectors that the supercell holds, in THz

(0.500, 0.000, 0.000): 2.03 2.04 2.40 2.67 2.92 2.92 3.03 3.10 3.16 3.22 3.26 3.29 3.62 3.64 3.89 4.05 4.10 4.13 4.54 4.71 4.83 4.96 5.01 5.43 7.82 8.05 8.08 8.15 8.51 8.56 11.76 11.82 11.98 12.02 12.26 12.30 14.01 14.14 14.30 14.33 14.43 14.67 14.68 14.70 15.07 15.34 19.53 19.55 21.66 21.70 22.10 22.14 22.97 23.89

(0.500, 0.500, 0.500): 2.20 2.20 2.26 2.26 2.76 2.76 3.07 3.07 3.26 3.26 3.30 3.30 3.72 3.72 3.94 3.94 4.05 4.05 4.73 4.73 4.90 4.90 5.16 5.16 7.95 7.95 8.10 8.10 8.53 8.53 11.77 11.77 12.01 12.01 12.29 12.29 14.09 14.09 14.32 14.32 14.53 14.53 14.68 14.68 15.25 15.25 19.54 19.54 21.66 21.66 21.91 21.91 23.59 23.59

Further known sources of error: the phonons' missing dipole–dipole term.
